# Phonons of KPbSeO3F in DFT: K6CaPbSe4O12F2

Calculated with VASP (r²SCAN+rVV10) and phonopy.

## The displacements

| Run | Atom | Displacement (Å) | Energy above the undisplaced cell (meV) | Restoring force over displacement (eV/Å²) | Electronic steps |
| --- | --- | --- | --- | --- | --- |
| 1 | O 1 | 0.0126 −0.0155 0.0001 | 3.31 | 17.754 | 11 |
| 2 | O 1 | 0.0130 0.0152 0.0000 | 1.94 | 9.425 | 11 |
| 3 | O 1 | 0.0004 0.0002 0.0200 | 2.55 | 13.867 | 11 |
| 4 | O 5 | 0.0126 −0.0155 0.0001 | 3.15 | 14.026 | 11 |
| 5 | O 5 | 0.0130 0.0152 0.0000 | 2.82 | 12.914 | 11 |
| 6 | O 5 | 0.0004 0.0002 0.0200 | 0.97 | 3.457 | 11 |
| 7 | O 7 | 0.0126 −0.0155 0.0001 | 1.84 | 9.165 | 11 |
| 8 | O 7 | 0.0130 0.0152 0.0000 | 3.71 | 19.759 | 11 |
| 9 | O 7 | 0.0004 0.0002 0.0200 | 2.16 | 12.169 | 11 |
| 10 | O 9 | 0.0126 −0.0155 0.0001 | 1.87 | 9.195 | 11 |
| 11 | O 9 | 0.0130 0.0152 0.0000 | 3.75 | 19.857 | 11 |
| 12 | O 9 | 0.0004 0.0002 0.0200 | 2.25 | 12.062 | 11 |
| 13 | O 17 | 0.0126 −0.0155 0.0001 | 3.10 | 14.041 | 11 |
| 14 | O 17 | 0.0130 0.0152 0.0000 | 2.72 | 12.967 | 11 |
| 15 | O 17 | 0.0004 0.0002 0.0200 | 0.79 | 3.457 | 11 |
| 16 | O 19 | 0.0126 −0.0155 0.0001 | 3.63 | 16.879 | 11 |
| 17 | O 19 | 0.0130 0.0152 0.0000 | 1.74 | 9.613 | 11 |
| 18 | O 19 | 0.0004 0.0002 0.0200 | 2.95 | 13.400 | 11 |
| 19 | F 25 | 0.0126 −0.0155 0.0001 | 0.53 | 2.619 | 11 |
| 20 | F 25 | 0.0130 0.0152 0.0000 | 0.58 | 2.693 | 11 |
| 21 | F 25 | 0.0004 0.0002 0.0200 | 1.80 | 8.467 | 11 |
| 22 | F 29 | 0.0126 −0.0155 0.0001 | 0.52 | 2.615 | 11 |
| 23 | F 29 | 0.0130 0.0152 0.0000 | 0.59 | 2.697 | 11 |
| 24 | F 29 | 0.0004 0.0002 0.0200 | 1.76 | 8.453 | 11 |
| 25 | K 33 | 0.0126 −0.0155 0.0001 | 0.61 | 2.896 | 11 |
| 26 | K 33 | 0.0130 0.0152 0.0000 | 0.63 | 3.035 | 11 |
| 27 | K 33 | 0.0004 0.0002 0.0200 | 0.44 | 2.462 | 11 |
| 28 | K 35 | 0.0126 −0.0155 0.0001 | 0.55 | 2.870 | 11 |
| 29 | K 35 | 0.0130 0.0152 0.0000 | 0.59 | 3.045 | 11 |
| 30 | K 35 | 0.0004 0.0002 0.0200 | 0.55 | 2.449 | 11 |
| 31 | Se 41 | 0.0126 −0.0155 0.0001 | 7.06 | 36.139 | 11 |
| 32 | Se 41 | 0.0130 0.0152 0.0000 | 6.94 | 34.504 | 11 |
| 33 | Se 41 | 0.0004 0.0002 0.0200 | 6.94 | 33.602 | 11 |
| 34 | Se 43 | 0.0126 −0.0155 0.0001 | 7.41 | 36.026 | 11 |
| 35 | Se 43 | 0.0130 0.0152 0.0000 | 7.18 | 35.013 | 11 |
| 36 | Se 43 | 0.0004 0.0002 0.0200 | 6.75 | 34.877 | 11 |
| 37 | Pb 49 | 0.0126 −0.0155 0.0001 | 0.77 | 3.886 | 11 |
| 38 | Pb 49 | 0.0130 0.0152 0.0000 | 0.90 | 5.197 | 11 |
| 39 | Pb 49 | 0.0004 0.0002 0.0200 | 2.39 | 10.711 | 11 |
| 40 | Pb 51 | 0.0126 −0.0155 0.0001 | 0.73 | 3.704 | 11 |
| 41 | Pb 51 | 0.0130 0.0152 0.0000 | 1.06 | 4.781 | 11 |
| 42 | Pb 51 | 0.0004 0.0002 0.0200 | 2.08 | 11.498 | 11 |
| 43 | O 1 | −0.0126 0.0155 −0.0001 | 3.62 | 16.919 | 11 |
| 44 | O 1 | −0.0130 −0.0152 −0.0000 | 1.85 | 9.548 | 11 |
| 45 | O 1 | −0.0004 −0.0002 −0.0200 | 2.91 | 13.490 | 11 |
| 46 | O 5 | −0.0126 0.0155 −0.0001 | 2.60 | 14.772 | 11 |
| 47 | O 5 | −0.0130 −0.0152 −0.0000 | 2.47 | 13.535 | 11 |
| 48 | O 5 | −0.0004 −0.0002 −0.0200 | 0.42 | 3.459 | 11 |
| 49 | O 7 | −0.0126 0.0155 −0.0001 | 1.85 | 9.331 | 11 |
| 50 | O 7 | −0.0130 −0.0152 −0.0000 | 3.99 | 18.753 | 11 |
| 51 | O 7 | −0.0004 −0.0002 −0.0200 | 2.65 | 11.901 | 11 |
| 52 | O 9 | −0.0126 0.0155 −0.0001 | 1.83 | 9.328 | 11 |
| 53 | O 9 | −0.0130 −0.0152 −0.0000 | 3.99 | 18.836 | 11 |
| 54 | O 9 | −0.0004 −0.0002 −0.0200 | 2.52 | 11.787 | 11 |
| 55 | O 17 | −0.0126 0.0155 −0.0001 | 2.66 | 14.785 | 11 |
| 56 | O 17 | −0.0130 −0.0152 −0.0000 | 2.59 | 13.597 | 11 |
| 57 | O 17 | −0.0004 −0.0002 −0.0200 | 0.59 | 3.449 | 11 |
| 58 | O 19 | −0.0126 0.0155 −0.0001 | 3.29 | 17.706 | 11 |
| 59 | O 19 | −0.0130 −0.0152 −0.0000 | 2.09 | 9.542 | 11 |
| 60 | O 19 | −0.0004 −0.0002 −0.0200 | 2.48 | 13.811 | 11 |
| 61 | F 25 | −0.0126 0.0155 −0.0001 | 0.54 | 2.724 | 11 |
| 62 | F 25 | −0.0130 −0.0152 −0.0000 | 0.52 | 2.818 | 11 |
| 63 | F 25 | −0.0004 −0.0002 −0.0200 | 1.70 | 9.022 | 11 |
| 64 | F 29 | −0.0126 0.0155 −0.0001 | 0.55 | 2.721 | 11 |
| 65 | F 29 | −0.0130 −0.0152 −0.0000 | 0.51 | 2.829 | 11 |
| 66 | F 29 | −0.0004 −0.0002 −0.0200 | 1.74 | 9.032 | 11 |
| 67 | K 33 | −0.0126 0.0155 −0.0001 | 0.54 | 2.874 | 11 |
| 68 | K 33 | −0.0130 −0.0152 −0.0000 | 0.58 | 3.034 | 11 |
| 69 | K 33 | −0.0004 −0.0002 −0.0200 | 0.54 | 2.440 | 11 |
| 70 | K 35 | −0.0126 0.0155 −0.0001 | 0.60 | 2.899 | 11 |
| 71 | K 35 | −0.0130 −0.0152 −0.0000 | 0.63 | 3.047 | 11 |
| 72 | K 35 | −0.0004 −0.0002 −0.0200 | 0.44 | 2.493 | 11 |
| 73 | Se 41 | −0.0126 0.0155 −0.0001 | 7.39 | 36.105 | 11 |
| 74 | Se 41 | −0.0130 −0.0152 −0.0000 | 6.96 | 35.001 | 11 |
| 75 | Se 41 | −0.0004 −0.0002 −0.0200 | 6.76 | 34.875 | 11 |
| 76 | Se 43 | −0.0126 0.0155 −0.0001 | 7.00 | 36.068 | 11 |
| 77 | Se 43 | −0.0130 −0.0152 −0.0000 | 6.73 | 34.538 | 11 |
| 78 | Se 43 | −0.0004 −0.0002 −0.0200 | 6.95 | 33.599 | 11 |
| 79 | Pb 49 | −0.0126 0.0155 −0.0001 | 0.75 | 3.691 | 11 |
| 80 | Pb 49 | −0.0130 −0.0152 −0.0000 | 1.09 | 4.803 | 11 |
| 81 | Pb 49 | −0.0004 −0.0002 −0.0200 | 2.05 | 11.503 | 11 |
| 82 | Pb 51 | −0.0126 0.0155 −0.0001 | 0.80 | 3.901 | 11 |
| 83 | Pb 51 | −0.0130 −0.0152 −0.0000 | 0.92 | 5.179 | 11 |
| 84 | Pb 51 | −0.0004 −0.0002 −0.0200 | 2.35 | 10.696 | 11 |

## The run that the report quotes

```
DAV:   5    -0.878687883309E+03    0.18029E-02   -0.82510E-03  4812   0.474E-01    0.323E-01
DAV:   6    -0.878688095859E+03   -0.21255E-03   -0.44295E-03  4904   0.237E-01    0.180E-01
DAV:   7    -0.878687882212E+03    0.21365E-03   -0.98132E-04  4736   0.199E-01    0.550E-02
DAV:   8    -0.878687860532E+03    0.21680E-04   -0.20691E-04  4408   0.793E-02    0.125E-02
DAV:   9    -0.878687863137E+03   -0.26055E-05   -0.51535E-05  4132   0.239E-02    0.137E-02
DAV:  10    -0.878687860633E+03    0.25039E-05   -0.69450E-06  2752   0.165E-02    0.364E-03
DAV:  11    -0.878687860465E+03    0.16869E-06   -0.54283E-06  2504   0.106E-02
   1 F= -.87868786E+03 E0= -.87868786E+03  d E =-.556272E-18
```

```
  FREE ENERGIE OF THE ION-ELECTRON SYSTEM (eV)
  ---------------------------------------------------
  free  energy   TOTEN  =      -878.68786046 eV

  energy  without entropy=     -878.68786046  energy(sigma->0) =     -878.68786046
 POSITION                                       TOTAL-FORCE (eV/Angst)
 -----------------------------------------------------------------------------------
      6.65648     -0.05847      6.83924         0.006153     -0.007404      0.009690
      2.06062     -0.05102      6.82544         0.005724     -0.006860      0.009240
      2.90813      0.19978     11.45567        -0.006062      0.008192     -0.013247
      7.50400      0.19234     11.46947        -0.006033      0.008186     -0.013211
      6.51447     -1.37814     17.04824        -0.017677      0.006214     -0.010209
      1.91861     -1.37069     17.03445        -0.018446      0.002423     -0.009837
      4.56922      2.85578     16.03823         0.009607      0.007872      0.013295
      4.45077     -2.64962     16.04884         0.006741      0.010028      0.012371
      6.56325     -2.73714      6.92653         0.005726      0.005401      0.005851
      6.68169      2.76827      6.91592         0.006267      0.006009      0.006336
      3.00137      2.87845     11.36838        -0.006279     -0.006654     -0.009601
      2.88292     -2.62696     11.37899        -0.006257     -0.006666     -0.009588
      3.05015      1.51945      1.24667         0.026127     -0.003149      0.022106
      7.64601      1.51200      1.26046        -0.019977      0.003773      0.099818
      4.99540     -2.71447      2.25668         0.015396      0.212340      0.264077
      5.11384      2.79094      2.24607        -0.009855      0.004213     -0.008508
      4.15056      4.05200      7.88769        -0.014121      0.005568     -0.006212
      4.03212     -1.45340      7.89830        -0.014095      0.005289     -0.006252
      0.41969      0.12046      2.31168         0.007869     -0.218341      0.304115
      5.01555      0.11302      2.32547        -0.002609      0.004078     -0.009551
      5.41405     -3.91069     10.40722         0.012707     -0.005541      0.002669
      5.53250      1.59472     10.39661         0.013013     -0.005507      0.002999
      9.14493      0.02085     15.98323         0.000733     -0.016148      0.013404
      4.54907      0.02829     15.96944         0.003324     -0.013494      0.012934
      4.94611     -1.31844     13.02247        -0.001655     -0.000993     -0.008156
      5.06456      4.18697     13.01185        -0.001655     -0.001056     -0.008074
      4.61850      1.45975      5.27244         0.000694      0.001042      0.001621
      4.50006     -4.04565      5.28306         0.001872      0.001160     -0.004286
      7.05663     -1.40153      3.89661        -0.000799     -0.002135     -0.000706
      2.46077     -1.39408      3.88282        -0.000945     -0.001671     -0.000019
      2.50799      1.54284     14.39829         0.001147      0.001907     -0.002389
      7.10385      1.53539     14.41209         0.001750      0.001804     -0.000305
      7.22250     -1.24728     14.12116        -0.002166      0.000352      0.005468
      2.62664     -1.23984     14.10736        -0.001986      0.000590      0.005540
      4.82730      1.46520     13.31429         0.001685     -0.000316     -0.000724
      4.70885     -4.04020     13.32490         0.001935     -0.000229     -0.000552
      2.34212      1.38859      4.17375         0.012005     -0.000673      0.006792
      6.93798      1.38115      4.18755        -0.006574     -0.000424      0.001024
      4.73732     -1.32389      4.98062        -0.001439      0.002171      0.005166
      4.85576      4.18152      4.97001        -0.001536     -0.001593      0.005448
      6.92285     -1.36958      7.88671         0.005830     -0.005897     -0.005410
      2.32699     -1.36214      7.87291         0.005747     -0.006599     -0.005431
      4.63742     -4.07784      1.31063        -0.036278      0.010365     -0.688994
      4.75546      1.42740      1.28002        -0.013499      0.002106      0.001493
      2.64176      1.51089     10.40820        -0.003755      0.005942      0.009574
      7.23762      1.50345     10.42200        -0.004109      0.005967      0.009576
      4.92761      4.21932     17.00427         0.013086      0.005823     -0.009453
      4.80916     -1.28608     17.01489         0.012679     -0.008829     -0.007084
      4.77519      1.43336      7.49189         0.003144      0.004391     -0.006411
      4.65675     -4.07205      7.50250         0.003418      0.004575     -0.003736
      6.89994     -1.37599      1.67653         0.010703      0.008722     -0.007938
      2.30407     -1.36854      1.66274         0.009713     -0.026347     -0.011332
      4.78942     -1.29205     10.80302        -0.003092     -0.004108      0.014039
      4.90787      4.21336     10.79240        -0.003327     -0.004235      0.014407
      2.66468      1.51730     16.61838        -0.012720      0.003909      0.007490
      7.26054      1.50985     16.63217         0.012147      0.004457      0.000672
 -----------------------------------------------------------------------------------
    total drift:                               -0.000008     -0.000034      0.000059
```

## Frequencies at the wave vectors that the supercell holds, in THz

(0.500, 0.500, 0.000): 1.16 1.16 1.24 1.25 1.48 1.50 1.63 1.64 1.84 1.85 1.97 1.98 2.10 2.12 2.20 2.21 2.91 2.92 2.95 2.96 3.27 3.27 3.30 3.30 3.33 3.33 3.39 3.39 3.72 3.72 3.84 3.84 3.88 3.89 4.07 4.08 4.61 4.61 4.72 4.73 4.81 4.81 5.03 5.03 5.18 5.18 5.27 5.27 5.58 5.59 5.68 5.68 7.67 7.67 7.70 7.70 9.93 9.93 9.94 9.94 10.64 10.65 10.65 10.66 12.38 12.39 12.48 12.49 13.28 13.29 13.31 13.32 21.45 21.46 21.63 21.64 22.46 22.47 22.54 22.56 24.11 24.12 24.12 24.14

Further known sources of error: the phonons' missing dipole–dipole term.
